# Thermoelectric transport: Sc3Si2As3F32, polymorph S6

The nominal charges in Sc3Si2As3F32 are Sc +3, Si +4, As +5 and F -1.

Seebeck coefficient from the bands alone at 300 K, by net doping, for S6 with a gap of 12.19 eV, in μV/K (VASP, r²SCAN without spin–orbit coupling; BoltzTraP2; ± is the largest change with a tenth of the k-points left out)
| State | Carriers | 10¹⁸ per cm³ | 10¹⁹ | 10²⁰ | 10¹⁹, with the rate following the density of states |
| --- | --- | --- | --- | --- | --- |
| S6 | electrons (too heavy for band transport) | −650 | −452 ± 1 | −253 | −400 |

Flat bands
The holes of S6 have a mass over 30, so a band's Seebeck coefficient doesn't apply to them.

No power factor or zT
Neither is given for holes and electrons, since their scattering wasn't calculated.
